# Phonons of S1 in DFT: K4TaNbVSbO12

Calculated with VASP (r²SCAN+rVV10) and phonopy.

## The displacements

| Run | Atom | Displacement (Å) | Energy above the undisplaced cell (meV) | Restoring force over displacement (eV/Å²) | Electronic steps |
| --- | --- | --- | --- | --- | --- |
| 1 | O 1 | 0.0142 0.0141 0.0000 | 6.86 | 25.552 | 21 |
| 2 | O 1 | −0.0142 0.0141 −0.0000 | 2.91 | 6.232 | 19 |
| 3 | O 1 | −0.0000 0.0000 0.0200 | 2.98 | 6.359 | 18 |
| 4 | O 3 | 0.0142 0.0141 0.0000 | 7.04 | 25.719 | 17 |
| 5 | O 3 | −0.0142 0.0141 −0.0000 | 2.93 | 6.329 | 42 |
| 6 | O 3 | −0.0000 0.0000 0.0200 | 2.95 | 6.543 | 18 |
| 7 | O 5 | 0.0142 0.0141 0.0000 | 8.08 | 31.225 | 20 |
| 8 | O 5 | −0.0142 0.0141 −0.0000 | 3.00 | 7.285 | 49 |
| 9 | O 5 | −0.0000 0.0000 0.0200 | 3.15 | 7.552 | 31 |
| 10 | O 7 | 0.0142 0.0141 0.0000 | 6.30 | 23.823 | 18 |
| 11 | O 7 | −0.0142 0.0141 −0.0000 | 2.24 | 5.983 | 17 |
| 12 | O 7 | −0.0000 0.0000 0.0200 | 2.91 | 6.098 | 52 |
| 13 | O 9 | 0.0142 0.0141 0.0000 | 2.87 | 6.008 | 17 |
| 14 | O 9 | −0.0000 0.0000 0.0200 | 5.69 | 27.491 | 18 |
| 15 | O 11 | 0.0142 0.0141 0.0000 | 2.89 | 6.082 | 21 |
| 16 | O 11 | −0.0000 0.0000 0.0200 | 5.67 | 29.063 | 16 |
| 17 | O 13 | 0.0142 0.0141 0.0000 | 3.23 | 7.289 | 22 |
| 18 | O 13 | −0.0000 0.0000 0.0200 | 5.08 | 24.927 | 18 |
| 19 | O 15 | 0.0142 0.0141 0.0000 | 3.14 | 7.115 | 19 |
| 20 | O 15 | −0.0000 0.0000 0.0200 | 4.36 | 22.881 | 17 |
| 21 | O 17 | 0.0142 0.0141 0.0000 | 2.96 | 6.280 | 17 |
| 22 | O 17 | −0.0142 0.0141 −0.0000 | 6.63 | 25.954 | 18 |
| 23 | O 17 | −0.0000 0.0000 0.0200 | 2.98 | 6.423 | 19 |
| 24 | O 19 | 0.0142 0.0141 0.0000 | 2.96 | 6.346 | 19 |
| 25 | O 19 | −0.0142 0.0141 −0.0000 | 6.73 | 25.579 | 37 |
| 26 | O 19 | −0.0000 0.0000 0.0200 | 2.93 | 6.391 | 17 |
| 27 | O 21 | 0.0142 0.0141 0.0000 | 3.23 | 7.229 | 17 |
| 28 | O 21 | −0.0142 0.0141 −0.0000 | 8.34 | 34.104 | 36 |
| 29 | O 21 | −0.0000 0.0000 0.0200 | 3.17 | 7.603 | 27 |
| 30 | O 23 | 0.0142 0.0141 0.0000 | 3.50 | 5.866 | 21 |
| 31 | O 23 | −0.0142 0.0141 −0.0000 | 6.78 | 25.511 | 29 |
| 32 | O 23 | −0.0000 0.0000 0.0200 | 2.92 | 6.118 | 17 |
| 33 | O 33 | 0.0142 0.0141 0.0000 | 2.96 | 6.465 | 20 |
| 34 | O 33 | −0.0000 0.0000 0.0200 | 5.21 | 25.564 | 30 |
| 35 | O 35 | 0.0142 0.0141 0.0000 | 2.89 | 6.132 | 17 |
| 36 | O 35 | −0.0000 0.0000 0.0200 | 6.11 | 29.611 | 22 |
| 37 | O 37 | 0.0142 0.0141 0.0000 | 3.05 | 6.324 | 19 |
| 38 | O 37 | −0.0000 0.0000 0.0200 | 5.15 | 25.874 | 16 |
| 39 | O 39 | 0.0142 0.0141 0.0000 | 3.16 | 7.155 | 17 |
| 40 | O 39 | −0.0000 0.0000 0.0200 | 4.41 | 22.233 | 16 |
| 41 | K 49 | 0.0142 0.0141 0.0000 | 2.65 | 4.845 | 19 |
| 42 | K 49 | −0.0000 0.0000 0.0200 | 0.99 | 5.082 | 21 |
| 43 | K 51 | 0.0142 0.0141 0.0000 | 2.63 | 4.954 | 19 |
| 44 | K 51 | −0.0000 0.0000 0.0200 | 0.97 | 5.097 | 17 |
| 45 | K 53 | 0.0142 0.0141 0.0000 | 2.75 | 5.281 | 38 |
| 46 | K 53 | −0.0000 0.0000 0.0200 | 1.10 | 5.469 | 45 |
| 47 | K 55 | 0.0142 0.0141 0.0000 | 2.74 | 5.257 | 24 |
| 48 | K 55 | −0.0000 0.0000 0.0200 | 1.12 | 5.459 | 40 |
| 49 | K 57 | 0.0142 0.0141 0.0000 | 2.64 | 4.854 | 18 |
| 50 | K 57 | −0.0000 0.0000 0.0200 | 1.00 | 5.056 | 16 |
| 51 | K 59 | 0.0142 0.0141 0.0000 | 2.64 | 4.975 | 18 |
| 52 | K 59 | −0.0000 0.0000 0.0200 | 0.98 | 5.010 | 16 |
| 53 | K 61 | 0.0142 0.0141 0.0000 | 2.76 | 5.194 | 29 |
| 54 | K 61 | −0.0000 0.0000 0.0200 | 1.08 | 5.682 | 18 |
| 55 | K 63 | 0.0142 0.0141 0.0000 | 2.74 | 5.170 | 18 |
| 56 | K 63 | −0.0000 0.0000 0.0200 | 1.11 | 5.614 | 17 |
| 57 | V 65 | 0.0142 0.0141 0.0000 | 9.95 | 43.576 | 27 |
| 58 | V 65 | −0.0000 0.0000 0.0200 | 5.43 | 26.657 | 17 |
| 59 | V 67 | 0.0142 0.0141 0.0000 | 9.86 | 42.999 | 23 |
| 60 | V 67 | −0.0000 0.0000 0.0200 | 5.80 | 29.034 | 17 |
| 61 | Nb 69 | 0.0142 0.0141 0.0000 | 6.98 | 28.673 | 21 |
| 62 | Nb 69 | −0.0000 0.0000 0.0200 | 5.45 | 27.011 | 15 |
| 63 | Nb 71 | 0.0142 0.0141 0.0000 | 7.10 | 29.151 | 16 |
| 64 | Nb 71 | −0.0000 0.0000 0.0200 | 4.88 | 24.949 | 17 |
| 65 | Sb 73 | 0.0142 0.0141 0.0000 | 7.97 | 28.438 | 31 |
| 66 | Sb 73 | −0.0000 0.0000 0.0200 | 7.13 | 35.743 | 35 |
| 67 | Sb 75 | 0.0142 0.0141 0.0000 | 7.87 | 28.412 | 28 |
| 68 | Sb 75 | −0.0000 0.0000 0.0200 | 6.98 | 34.785 | 15 |
| 69 | Ta 77 | 0.0142 0.0141 0.0000 | 7.37 | 27.796 | 18 |
| 70 | Ta 77 | −0.0000 0.0000 0.0200 | 6.21 | 31.058 | 40 |
| 71 | Ta 79 | 0.0142 0.0141 0.0000 | 7.40 | 27.925 | 18 |
| 72 | Ta 79 | −0.0000 0.0000 0.0200 | 6.11 | 31.303 | 18 |
| 73 | O 1 | −0.0142 −0.0141 −0.0000 | 6.75 | 25.755 | 51 |
| 74 | O 1 | 0.0142 −0.0141 0.0000 | 2.94 | 6.289 | 38 |
| 75 | O 1 | 0.0000 0.0000 −0.0200 | 2.93 | 6.353 | 20 |
| 76 | O 3 | −0.0142 −0.0141 −0.0000 | 6.63 | 25.866 | 17 |
| 77 | O 3 | 0.0142 −0.0141 0.0000 | 2.96 | 6.360 | 21 |
| 78 | O 3 | 0.0000 0.0000 −0.0200 | 3.03 | 6.521 | 17 |
| 79 | O 5 | −0.0142 −0.0141 −0.0000 | 8.43 | 34.543 | 23 |
| 80 | O 5 | 0.0142 −0.0141 0.0000 | 3.26 | 7.235 | 17 |
| 81 | O 5 | 0.0000 0.0000 −0.0200 | 3.18 | 7.553 | 20 |
| 82 | O 7 | −0.0142 −0.0141 −0.0000 | 6.90 | 25.294 | 15 |
| 83 | O 7 | 0.0142 −0.0141 0.0000 | 3.51 | 5.870 | 16 |
| 84 | O 7 | 0.0000 0.0000 −0.0200 | 2.89 | 6.091 | 21 |
| 85 | O 9 | −0.0142 −0.0141 −0.0000 | 2.88 | 5.984 | 17 |
| 86 | O 9 | 0.0000 0.0000 −0.0200 | 5.19 | 27.004 | 55 |
| 87 | O 11 | −0.0142 −0.0141 −0.0000 | 2.90 | 6.035 | 14 |
| 88 | O 11 | 0.0000 0.0000 −0.0200 | 5.99 | 29.366 | 19 |
| 89 | O 13 | −0.0142 −0.0141 −0.0000 | 3.06 | 7.331 | 19 |
| 90 | O 13 | 0.0000 0.0000 −0.0200 | 4.92 | 25.216 | 15 |
| 91 | O 15 | −0.0142 −0.0141 −0.0000 | 3.09 | 7.198 | 17 |
| 92 | O 15 | 0.0000 0.0000 −0.0200 | 4.72 | 22.594 | 17 |
| 93 | O 17 | −0.0142 −0.0141 −0.0000 | 2.91 | 6.232 | 17 |
| 94 | O 17 | 0.0142 −0.0141 0.0000 | 7.10 | 25.910 | 23 |
| 95 | O 17 | 0.0000 0.0000 −0.0200 | 2.94 | 6.384 | 32 |
| 96 | O 19 | −0.0142 −0.0141 −0.0000 | 2.93 | 6.324 | 48 |
| 97 | O 19 | 0.0142 −0.0141 0.0000 | 6.80 | 25.333 | 23 |
| 98 | O 19 | 0.0000 0.0000 −0.0200 | 2.99 | 6.330 | 28 |
| 99 | O 21 | −0.0142 −0.0141 −0.0000 | 3.04 | 7.265 | 17 |
| 100 | O 21 | 0.0142 −0.0141 0.0000 | 7.95 | 30.775 | 21 |
| 101 | O 21 | 0.0000 0.0000 −0.0200 | 3.23 | 7.578 | 18 |
| 102 | O 23 | −0.0142 −0.0141 −0.0000 | 2.24 | 5.965 | 16 |
| 103 | O 23 | 0.0142 −0.0141 0.0000 | 6.38 | 24.133 | 25 |
| 104 | O 23 | 0.0000 0.0000 −0.0200 | 2.88 | 6.054 | 18 |
| 105 | O 33 | −0.0142 −0.0141 −0.0000 | 2.98 | 6.465 | 45 |
| 106 | O 33 | 0.0000 0.0000 −0.0200 | 4.98 | 25.467 | 19 |
| 107 | O 35 | −0.0142 −0.0141 −0.0000 | 2.90 | 6.060 | 29 |
| 108 | O 35 | 0.0000 0.0000 −0.0200 | 5.66 | 29.343 | 18 |
| 109 | O 37 | −0.0142 −0.0141 −0.0000 | 2.89 | 6.462 | 19 |
| 110 | O 37 | 0.0000 0.0000 −0.0200 | 5.22 | 26.167 | 22 |
| 111 | O 39 | −0.0142 −0.0141 −0.0000 | 3.08 | 7.223 | 19 |
| 112 | O 39 | 0.0000 0.0000 −0.0200 | 4.48 | 22.230 | 27 |
| 113 | K 49 | −0.0142 −0.0141 −0.0000 | 2.66 | 4.825 | 20 |
| 114 | K 49 | 0.0000 0.0000 −0.0200 | 0.95 | 4.859 | 26 |
| 115 | K 51 | −0.0142 −0.0141 −0.0000 | 2.71 | 4.930 | 18 |
| 116 | K 51 | 0.0000 0.0000 −0.0200 | 1.05 | 5.012 | 24 |
| 117 | K 53 | −0.0142 −0.0141 −0.0000 | 2.73 | 5.262 | 21 |
| 118 | K 53 | 0.0000 0.0000 −0.0200 | 1.11 | 5.532 | 24 |
| 119 | K 55 | −0.0142 −0.0141 −0.0000 | 2.71 | 5.172 | 18 |
| 120 | K 55 | 0.0000 0.0000 −0.0200 | 1.10 | 5.648 | 40 |
| 121 | K 57 | −0.0142 −0.0141 −0.0000 | 2.66 | 4.845 | 31 |
| 122 | K 57 | 0.0000 0.0000 −0.0200 | 0.96 | 4.809 | 16 |
| 123 | K 59 | −0.0142 −0.0141 −0.0000 | 2.72 | 4.932 | 16 |
| 124 | K 59 | 0.0000 0.0000 −0.0200 | 1.04 | 5.036 | 53 |
| 125 | K 61 | −0.0142 −0.0141 −0.0000 | 2.69 | 5.151 | 18 |
| 126 | K 61 | 0.0000 0.0000 −0.0200 | 1.12 | 5.474 | 17 |
| 127 | K 63 | −0.0142 −0.0141 −0.0000 | 2.70 | 5.214 | 20 |
| 128 | K 63 | 0.0000 0.0000 −0.0200 | 1.09 | 5.718 | 28 |
| 129 | V 65 | −0.0142 −0.0141 −0.0000 | 9.98 | 39.340 | 19 |
| 130 | V 65 | 0.0000 0.0000 −0.0200 | 5.25 | 26.881 | 19 |
| 131 | V 67 | −0.0142 −0.0141 −0.0000 | 9.83 | 38.617 | 21 |
| 132 | V 67 | 0.0000 0.0000 −0.0200 | 5.77 | 28.972 | 22 |
| 133 | Nb 69 | −0.0142 −0.0141 −0.0000 | 7.42 | 26.583 | 20 |
| 134 | Nb 69 | 0.0000 0.0000 −0.0200 | 5.35 | 27.190 | 17 |
| 135 | Nb 71 | −0.0142 −0.0141 −0.0000 | 7.51 | 27.154 | 22 |
| 136 | Nb 71 | 0.0000 0.0000 −0.0200 | 5.01 | 24.648 | 17 |
| 137 | Sb 73 | −0.0142 −0.0141 −0.0000 | 7.21 | 30.940 | 28 |
| 138 | Sb 73 | 0.0000 0.0000 −0.0200 | 7.21 | 36.013 | 24 |
| 139 | Sb 75 | −0.0142 −0.0141 −0.0000 | 7.20 | 30.476 | 16 |
| 140 | Sb 75 | 0.0000 0.0000 −0.0200 | 7.10 | 35.460 | 16 |
| 141 | Ta 77 | −0.0142 −0.0141 −0.0000 | 7.14 | 27.957 | 18 |
| 142 | Ta 77 | 0.0000 0.0000 −0.0200 | 6.13 | 30.771 | 40 |
| 143 | Ta 79 | −0.0142 −0.0141 −0.0000 | 7.19 | 28.219 | 23 |
| 144 | Ta 79 | 0.0000 0.0000 −0.0200 | 6.40 | 31.347 | 23 |

## The run that the report quotes

```
DAV:  18    -0.108164628261E+04    0.51217E-04   -0.20814E-04  4248   0.108E-01    0.578E-01
DAV:  19    -0.108164611952E+04    0.16309E-03   -0.31515E-04  4368   0.106E-01    0.239E-01
DAV:  20    -0.108164609517E+04    0.24345E-04   -0.35262E-04  4172   0.790E-02    0.898E-02
DAV:  21    -0.108164608946E+04    0.57149E-05   -0.77160E-05  3656   0.576E-02    0.494E-02
DAV:  22    -0.108164608191E+04    0.75451E-05   -0.27260E-05  3140   0.343E-02    0.309E-02
DAV:  23    -0.108164606594E+04    0.15976E-04   -0.38946E-05  3472   0.334E-02    0.133E-02
DAV:  24    -0.108164606658E+04   -0.63863E-06   -0.70448E-06  2276   0.324E-02
   1 F= -.10816461E+04 E0= -.10816461E+04  d E =-.203741E-58
```

```
  FREE ENERGIE OF THE ION-ELECTRON SYSTEM (eV)
  ---------------------------------------------------
  free  energy   TOTEN  =     -1081.64606658 eV

  energy  without entropy=    -1081.64606658  energy(sigma->0) =    -1081.64606658
 POSITION                                       TOTAL-FORCE (eV/Angst)
 -----------------------------------------------------------------------------------
      1.39640      4.22167     15.53586        -0.000100     -0.002713     -0.009862
      1.39640      9.84897     15.53586         0.000250     -0.002419     -0.047530
      1.39819      4.21363      3.94541        -0.007163     -0.009902      0.003880
      1.39819      9.84093      3.94541         0.015596      0.012624      0.015566
      1.34705      4.12287      7.76470        -0.002834      0.003978      0.005635
      1.34705      9.75017      7.76470        -0.001864      0.004656      0.008442
      1.36655      4.21855     11.56811        -0.008926      0.033415      0.002126
      1.36655      9.84585     11.56811        -0.032191      0.007146      0.015236
     -0.03421      8.44095     13.55611        -0.000550     -0.000000     -0.191291
     -0.03421      2.81365     13.55611         0.004604      0.000000     -0.019082
     -0.02365      8.44095      1.96061         0.005530      0.000000     -0.150539
     -0.02365      2.81365      1.96061         0.004794      0.000000     -0.002815
     -0.05683      8.44095      5.92739         0.000007     -0.000000      0.051665
     -0.05683      2.81365      5.92739        -0.000908     -0.000000      0.012004
     -0.07188      8.44095      9.59541         0.002365      0.000000      0.063737
     -0.07188      2.81365      9.59541         0.000593      0.000000      0.025295
      4.22113      4.22465     15.53481        -0.004768      0.007358     -0.047630
     -1.44128      4.22465     15.53473        -0.004791      0.007338     -0.009539
      4.23427      4.22295      3.95138        -0.018477      0.021118      0.015250
     -1.42814      4.22295      3.95130         0.004139     -0.001441      0.003496
      4.18861      4.31314      7.75934        -0.000326     -0.003778      0.007621
     -1.47380      4.31314      7.75927        -0.000493     -0.004061      0.005933
      4.19442      4.22522     11.57112         0.006995     -0.046739      0.011856
     -1.46799      4.22522     11.57104        -0.015855     -0.026173      0.001252
     -1.44128      7.02995     15.53473        -0.004768     -0.007358     -0.047630
      4.22113      7.02995     15.53481        -0.004791     -0.007338     -0.009539
     -1.42814      7.03165      3.95130        -0.018477     -0.021118      0.015250
      4.23427      7.03165      3.95138         0.004139      0.001441      0.003496
     -1.47380      6.94146      7.75927        -0.000326      0.003778      0.007621
      4.18861      6.94146      7.75934        -0.000493      0.004061      0.005933
     -1.46799      7.02938     11.57104         0.006995      0.046739      0.011856
      4.19442      7.02938     11.57112        -0.015855      0.026173      0.001252
      2.79669      5.62730     13.55745         0.004838      0.000488     -0.032124
     -2.86572      5.62730     13.55738         0.004838     -0.000488     -0.032124
      2.81106      5.62730      1.97756         0.004786     -0.000036     -0.032482
     -2.85135      5.62730      1.97748         0.004786      0.000036     -0.032482
      2.74559      5.62730      5.93606         0.000382      0.000126      0.024453
     -2.91682      5.62730      5.93598         0.000382     -0.000126      0.024453
      2.76407      5.62730      9.57010        -0.000972      0.000622      0.026152
     -2.89834      5.62730      9.57002        -0.000972     -0.000622      0.026152
      1.39640      1.40563     15.53586        -0.000100      0.002713     -0.009862
      1.39640      7.03293     15.53586         0.000250      0.002419     -0.047530
      1.39819      1.41367      3.94541        -0.007163      0.009902      0.003880
      1.39819      7.04097      3.94541         0.015596     -0.012624      0.015566
      1.34705      1.50443      7.76470        -0.002834     -0.003978      0.005635
      1.34705      7.13173      7.76470        -0.001864     -0.004656      0.008442
      1.36655      1.40875     11.56811        -0.008926     -0.033415      0.002126
      1.36655      7.03605     11.56811        -0.032191     -0.007146      0.015236
      0.00542      5.62730     13.55619         0.003961     -0.021221     -0.001266
     -5.65699      5.62730     13.55611         0.003961      0.021221     -0.001266
      5.64408      5.62730      1.96447         0.006168     -0.020749      0.001549
     -0.01833      5.62730      1.96439         0.006168      0.020749      0.001549
      0.05448      5.62730      5.89652         0.002263      0.002647      0.000973
     -5.60793      5.62730      5.89645         0.002263     -0.002647      0.000973
      0.07977      5.62730      9.61848         0.001750     -0.000747     -0.010782
     -5.58264      5.62730      9.61840         0.001750      0.000747     -0.010782
     -2.82794      8.44095     13.55574        -0.016718     -0.000000     -0.002012
     -2.82794      2.81365     13.55574         0.024444     -0.000000     -0.000480
      2.81424      2.81365      1.96606         0.026278      0.000000      0.001595
      2.81424      8.44095      1.96606        -0.014101      0.000000      0.001736
     -2.77460      8.44095      5.89860         0.003531      0.000000      0.000553
     -2.77460      2.81365      5.89860        -0.000980      0.000000      0.002614
     -2.75305      8.44095      9.61589         0.001936      0.000000     -0.009521
     -2.75305      2.81365      9.61589         0.003412      0.000000     -0.012250
      0.31365      2.81365      7.75323         0.024033      0.000000     -0.027324
      0.31365      8.44095      7.75323         0.023627     -0.000000     -0.058005
      3.15507      5.62730      7.75739         0.022379     -0.000031     -0.031648
     -2.50734      5.62730      7.75731         0.022379      0.000031     -0.031648
      0.09823      2.81365     11.56187         0.027029     -0.000000     -0.012069
      0.09823      8.44095     11.56187         0.032855     -0.000000     -0.175282
      2.92816      5.62730     11.57075         0.027180     -0.000705     -0.002384
     -2.73425      5.62730     11.57067         0.027180      0.000705     -0.002384
     -0.02231      8.44095     15.51350        -0.035363     -0.000000      0.721075
     -0.02232      2.81365     15.53350        -0.036821      0.000000      0.026555
      2.81727      5.62730      3.95363        -0.030614      0.000184     -0.004396
     -2.84514      5.62730      3.95355        -0.030614     -0.000184     -0.004396
     -0.01172      8.44095      3.94658        -0.005067     -0.000000     -0.175980
     -0.01172      2.81365      3.94658        -0.005361      0.000000     -0.012351
      2.80988      5.62730     15.54220        -0.005896      0.000230      0.051308
     -2.85253      5.62730     15.54213        -0.005896     -0.000230      0.051308
 -----------------------------------------------------------------------------------
    total drift:                               -0.268737     -0.000004      0.015076
```

## Frequencies at the wave vectors that the supercell holds, in THz

(0.500, 0.500, 0.000): 2.70 3.01 3.15 3.16 3.45 3.46 3.64 3.78 3.79 3.85 4.37 4.42 4.51 4.55 4.73 4.78 4.85 4.85 4.91 4.96 5.02 5.03 5.07 5.08 5.09 5.14 5.17 5.17 5.19 5.23 5.40 5.40 5.48 5.65 5.87 5.92 6.49 6.51 6.52 6.56 6.62 6.71 6.80 6.92 7.13 7.29 7.31 7.43 7.50 7.61 7.68 7.80 7.89 7.94 8.38 8.41 8.48 8.51 8.62 8.63 9.19 9.23 9.33 9.43 9.63 9.72 9.82 9.89 9.91 9.96 10.03 10.05 10.10 10.14 10.24 10.49 10.57 10.66 11.03 11.15 11.16 11.17 11.19 11.21 12.28 12.32 12.92 12.98 13.15 13.15 13.18 13.30 13.31 13.34 13.79 13.98 15.61 15.73 15.75 15.89 16.94 17.28 18.06 18.06 18.18 18.19 18.34 19.34 19.63 20.24 23.39 23.51 24.31 24.39 25.75 26.00 26.23 26.47 27.94 28.03

Further known sources of error: the phonons' missing dipole–dipole term.
